# Thermal conductivity of the lattice: VCo5F20, polymorph S10

The nominal charges in VCo5F20 are V +5, Co +3 and F -1.

Thermal conductivity of the lattice of polymorph S10, from three-phonon and isotope scattering in the learned potential (phono3py, relaxation times, with the terms between branches)
| T (K) | Mean over directions (W/(m K)) | Share from coherence between branches |
| --- | --- | --- |
| 100 | 0.951 | 27% |
| 200 | 0.879 | 63% |
| 300 | 0.925 | 75% |
| 600 | 0.965 | 87% |
| 900 | 0.961 | 91% |

At 300 K, in W/(m K)
| Mean | Error bar | Along a | Along b | Along c | Mean with 30 nm grains |
| --- | --- | --- | --- | --- | --- |
| 0.93 | ±0.11 | 1.21 | 0.941 | 0.639 | 0.895 |

Sources of the error bar of S10, added in quadrature
| Source | Arithmetic | Change (W/(m K)) |
| --- | --- | --- |
| Mesh, carried on to an endless one | (0.925 − 0.881)/(∛(84/30) − 1) | 0.107 |
| Range of the constants | 0.901 − 0.881 | 0.020 |

Diffusivity κ/C and effusivity √(κC) of S10, from the mean conductivity and the harmonic heat capacity
| T (K) | κ (W/(m K)) | C (MJ/(m³ K)) | Diffusivity (mm²/s) | Effusivity (W √s/(m² K)) |
| --- | --- | --- | --- | --- |
| 100 | 0.951 | 1.21 | 0.785 | 1070 |
| 300 | 0.925 | 2.54 | 0.364 | 1530 |
| 600 | 0.965 | 2.94 | 0.329 | 1680 |

The modes of S10 at 300 K, with medians weighted by the heat carried as particles
| Median frequency (THz) | Speed (km/s) | Lifetime (ps) | Mean free path (nm) |
| --- | --- | --- | --- |
| 1.2 | 1.55 | 2.2 | 2.9 |

Anharmonicity of S10
| T (K) | Width ÷ frequency, capped at 100%, mean by heat capacity | Heat capacity in overdamped modes | Anharmonic share of the rms force |
| --- | --- | --- | --- |
| 100 | 2.8% | 0.0% | 24% |
| 300 | 10.3% | 0.0% | 35% |
| 600 | 20.3% | 0.0% | 49% |

Limits and warnings
The bar is the mean's alone, and covers the mesh and the range of the third-order constants, but those constants weren't tested against DFT for S10. It doesn't cover the harmonic supercell's size, four-phonon scattering, the shift of frequencies with temperature or defects, which may matter more.
The formula for the coherence counts beating within one layer, chain or molecular unit as flow, even where no force joins that unit to the next. So it can overstate the conductivity across weak bonds, and with it the mean, which the bar doesn't cover.
In S10 the modes' widths at 300 K average 10% of their frequencies, counting none as over 100%, and modes wider than their frequency hold 0.0% of the heat capacity. The theory takes the widths to be small, so the value is far rougher than its bar.
With the force constants interpolated between the supercell's own wave vectors, S10 has imaginary modes down to 0.19i THz, which are left out of any sum that meets them. At q = (−1/9, −1/18, −1/9) in the conventional cell's reciprocal axes, interpolation gives 0.19i THz, and a supercell that holds that wave vector gives 0.33 THz. So that mode is an artefact of the interpolation.
The potential has no spins, so magnetic order, its heat capacity and its coupling to the lattice are left out.
In S10 49% of the rms force at 600 K isn't harmonic, so its values at that temperature and above are rough.
No separate long-range electric term is added to the phonons, so the splitting of longitudinal from transverse optical modes is missing at Γ and rough near it.
The values are for a perfect crystal, and assume that the phase survives at each temperature.

Wall time and hardware
The test of anharmonicity, the third-order constants and phono3py's three runs, in the learned potential, for S10 (52 atoms in the cell): 1,572 s on one H100 and 20 CPU cores, both shared with up to five other calculations.






Further known sources of error: the Lorentzian lines, which overstate the terms between branches.